# Fermi surface and conduction: Sn5PbCO4, polymorph F3

The nominal charges in Sn5PbCO4 are Sn +2, Pb +2, C -4 and O -2.

The Fermi surface of state F3-1, which stands for 51% of the polymorph at 300 K (VASP, r²SCAN without spin polarisation or U; no spin–orbit coupling; BoltzTraP2; directions are Cartesian; ± is the change on a mesh twice as coarse)
| Quantity at 300 K | Value |
| --- | --- |
| Bands that are partly filled | 5 |
| The widest one's width (eV) | 1.42 |
| States per eV and atom | 0.146 ± 0.006 |
| Mean σ/τ (10¹⁹ S/(m s)) | 23 ± 14 |
| Unscreened plasma energy along (0.00, 0.00, 1.00) (eV) | 0.13 ± 0.04 |
| Unscreened plasma energy along (−0.06, 1.00, 0.00) (eV) | 3.8 ± 1.5 |
| Unscreened plasma energy along (1.00, 0.06, 0.00) (eV) | 4.3 ± 1.5 |
| Root mean square speed (10⁶ m/s) | 0.79 |
| Resistivity times free path, for grains side by side (10⁻¹⁶ Ω m²) | 41 ± 16 |
| Seebeck coefficient with one time between collisions (μV/K) | −1 ± 5 |

Conditions
The crystal conducts over twenty times worse along (0.00, 0.00, 1.00) than across it, so band transport hardly applies that way. Spin–orbit coupling, which is strong on Pb, may split bands and reshape the sheets.

Wall time and hardware
VASP, r²SCAN, the density and the bands on the dense mesh, with their sums; 44 atoms; 21497 s on 16 CPUs (AMD EPYC)
